# A search for the first reaction for F1-1: LiInAgAuI6

Its self-consistent runs, the preliminary ones and those for corrections included. Energies and band edges depend on the cutoff and k-points, and different programs and functionals share no zero
| Program | Functional | Cutoff (eV) | Cell | Å³/atom | k-points | Energy (eV) | Pressure (GPa) | Largest force (eV/Å) |
| --- | --- | --- | --- | --- | --- | --- | --- | --- |
| VASP | r2scan+rvv10 (spin) | 500 | Li1I1 | 26.575 | 10 | −31.13830 |  | 0.0000 |
| VASP | r2scan+rvv10 | 600 | Li1I1 | 26.802 | 8 | −31.13117 | −0.007 | 0.0000 |
| VASP | r2scan+rvv10 | 600 | Li1I1 | 26.802 | 20 | −31.14551 | −0.154 | 0.0000 |
| VASP | r2scan+rvv10 (spin) | 500 | Au2Ag2I8 | 33.120 | 6 | −332.74737 |  | 0.1972 |
| VASP | r2scan+rvv10 | 600 | Au2Ag2I8 | 33.364 | 6 | −332.82670 | 0.016 | 0.0103 |
| VASP | r2scan+rvv10 | 600 | Au2Ag2I8 | 33.364 | 26 | −332.74585 | 0.071 | 0.0742 |
| VASP | r2scan+rvv10 (spin) | 500 | Au2Ag2I8 | 33.364 | 14 | −332.69211 |  | 0.0684 |
| VASP | r2scan+rvv10 | 500 | Au2Ag2I8 | 33.364 | 14 | −332.69211 |  | 0.0691 |
| VASP | r2scan+rvv10 (spin) | 500 | Au2Ag2I8 | 33.364 | 14 | −332.69211 |  | 0.0688 |
| VASP | r2scan+rvv10 (spin) | 500 | Au2Ag2I8 | 33.364 | 14 | −332.69211 |  | 0.0687 |
| VASP | r2scan+rvv10 | 600 | Au2Ag2I8 | 33.364 | 42 | −332.74704 | 0.070 | 0.0721 |
| VASP | r2scan+rvv10 (spin) | 500 | In1Ag1I4 | 42.815 | 5 | −141.28781 |  | 0.0257 |
| VASP | r2scan+rvv10 | 600 | In1Ag1I4 | 40.975 | 5 | −141.33024 | −0.001 | 0.0044 |
| VASP | r2scan+rvv10 | 600 | In1Ag1I4 | 40.975 | 14 | −141.37982 | −0.116 | 0.0291 |
| VASP | r2scan+rvv10 (spin) | 500 | Li4In4I16 | 40.375 | 4 | −515.31622 |  | 0.0679 |
| VASP | r2scan+rvv10 | 600 | Li4In4I16 | 38.089 | 3 | −515.47320 | 0.016 | 0.0076 |
| VASP | r2scan+rvv10 | 600 | Li4In4I16 | 38.089 | 11 | −515.50469 | −0.021 | 0.0137 |
| VASP | r2scan+rvv10 (spin) | 500 | In2I6 | 41.817 | 10 | −195.37711 |  | 0.0607 |
| VASP | r2scan+rvv10 | 600 | In2I6 | 39.795 | 6 | −195.40604 | 0.000 | 0.0164 |
| VASP | r2scan+rvv10 | 600 | In2I6 | 39.795 | 24 | −195.42693 | −0.039 | 0.0298 |
| VASP | r2scan+rvv10 (spin) | 500 | Ag4I8Au4 | 33.520 | 5 | −469.94267 |  | 0.1003 |
| VASP | r2scan+rvv10 | 600 | Ag4I8Au4 | 32.495 | 5 | −470.12085 | 0.017 | 0.0044 |
| VASP | r2scan+rvv10 | 600 | Ag4I8Au4 | 32.495 | 12 | −470.20403 | −0.101 | 0.0159 |
| VASP | r2scan+rvv10 (spin) | 500 | Li8Ag2I10 | 33.340 | 4 | −336.18604 |  | 0.0665 |
| VASP | r2scan+rvv10 | 600 | Li8Ag2I10 | 32.834 | 4 | −336.28969 | 0.006 | 0.0162 |
| VASP | r2scan+rvv10 | 600 | Li8Ag2I10 | 32.834 | 8 | −336.31798 | −0.052 | 0.0171 |
| VASP | r2scan+rvv10 (spin) | 500 | Li2Au2I8 | 35.010 | 6 | −307.71957 |  | 0.0948 |
| VASP | r2scan+rvv10 | 600 | Li2Au2I8 | 33.463 | 5 | −307.78333 | 0.012 | 0.0073 |
| VASP | r2scan+rvv10 | 600 | Li2Au2I8 | 33.463 | 21 | −307.79130 | −0.071 | 0.0208 |
